# Phonons of S26 in DFT: BeCr2Pt2F12

Calculated with VASP (r²SCAN+rVV10) and phonopy.

## The displacements

| Run | Atom | Displacement (Å) | Energy above the undisplaced cell (meV) | Restoring force over displacement (eV/Å²) | Electronic steps |
| --- | --- | --- | --- | --- | --- |
| 1 | Be 1 | 0.0000 −0.0200 0.0000 | 12.34 | 15.765 | 27 |
| 2 | Be 1 | 0.0200 0.0000 0.0001 | 12.33 | 15.817 | 27 |
| 3 | Be 1 | −0.0027 0.0000 0.0198 | 12.73 | 17.716 | 27 |
| 4 | F 5 | 0.0000 −0.0200 0.0000 | 10.36 | 6.087 | 27 |
| 5 | F 5 | 0.0200 0.0000 0.0001 | 10.36 | 6.303 | 27 |
| 6 | F 5 | −0.0027 0.0000 0.0198 | 13.41 | 21.382 | 27 |
| 7 | F 7 | 0.0000 −0.0200 0.0000 | 11.05 | 11.193 | 27 |
| 8 | F 7 | 0.0200 0.0000 0.0001 | 10.44 | 5.983 | 26 |
| 9 | F 7 | −0.0027 0.0000 0.0198 | 12.41 | 15.791 | 27 |
| 10 | F 9 | 0.0000 −0.0200 0.0000 | 13.06 | 19.216 | 27 |
| 11 | F 9 | 0.0200 0.0000 0.0001 | 9.97 | 5.340 | 25 |
| 12 | F 9 | −0.0027 0.0000 0.0198 | 10.61 | 5.878 | 27 |
| 13 | F 11 | 0.0000 −0.0200 0.0000 | 11.31 | 10.721 | 27 |
| 14 | F 11 | 0.0200 0.0000 0.0001 | 9.96 | 5.110 | 27 |
| 15 | F 11 | −0.0027 0.0000 0.0198 | 12.47 | 16.343 | 27 |
| 16 | F 13 | 0.0000 −0.0200 0.0000 | 10.51 | 5.324 | 27 |
| 17 | F 13 | 0.0200 0.0000 0.0001 | 13.19 | 20.062 | 27 |
| 18 | F 13 | −0.0027 0.0000 0.0198 | 10.44 | 5.714 | 27 |
| 19 | F 15 | 0.0000 −0.0200 0.0000 | 10.23 | 5.056 | 27 |
| 20 | F 15 | 0.0200 0.0000 0.0001 | 13.24 | 20.720 | 27 |
| 21 | F 15 | −0.0027 0.0000 0.0198 | 10.81 | 7.862 | 24 |
| 22 | F 17 | 0.0000 −0.0200 0.0000 | 10.73 | 6.130 | 24 |
| 23 | F 17 | 0.0200 0.0000 0.0001 | 11.03 | 10.387 | 27 |
| 24 | F 17 | −0.0027 0.0000 0.0198 | 13.34 | 19.676 | 27 |
| 25 | F 19 | 0.0000 −0.0200 0.0000 | 9.69 | 3.907 | 27 |
| 26 | F 19 | 0.0200 0.0000 0.0001 | 11.47 | 11.997 | 27 |
| 27 | F 19 | −0.0027 0.0000 0.0198 | 12.33 | 14.962 | 27 |
| 28 | F 21 | 0.0000 −0.0200 0.0000 | 10.20 | 5.933 | 27 |
| 29 | F 21 | 0.0200 0.0000 0.0001 | 13.69 | 22.209 | 25 |
| 30 | F 21 | −0.0027 0.0000 0.0198 | 11.01 | 8.715 | 26 |
| 31 | F 25 | 0.0000 −0.0200 0.0000 | 13.11 | 19.922 | 27 |
| 32 | F 25 | 0.0200 0.0000 0.0001 | 10.48 | 4.996 | 27 |
| 33 | F 25 | −0.0027 0.0000 0.0198 | 10.46 | 6.931 | 27 |
| 34 | F 27 | 0.0000 −0.0200 0.0000 | 10.49 | 4.946 | 27 |
| 35 | F 27 | 0.0200 0.0000 0.0001 | 10.53 | 6.373 | 25 |
| 36 | F 27 | −0.0027 0.0000 0.0198 | 13.40 | 20.774 | 26 |
| 37 | F 37 | 0.0000 −0.0200 0.0000 | 10.74 | 5.468 | 27 |
| 38 | F 37 | 0.0200 0.0000 0.0001 | 13.15 | 19.499 | 27 |
| 39 | F 37 | −0.0027 0.0000 0.0198 | 10.10 | 5.537 | 27 |
| 40 | Cr 53 | 0.0000 −0.0200 0.0000 | 14.39 | 26.147 | 27 |
| 41 | Cr 53 | 0.0200 0.0000 0.0001 | 14.68 | 28.414 | 26 |
| 42 | Cr 53 | −0.0027 0.0000 0.0198 | 15.07 | 28.724 | 27 |
| 43 | Cr 55 | 0.0000 −0.0200 0.0000 | 14.93 | 28.477 | 25 |
| 44 | Cr 55 | 0.0200 0.0000 0.0001 | 14.32 | 25.585 | 27 |
| 45 | Cr 55 | −0.0027 0.0000 0.0198 | 15.02 | 28.497 | 27 |
| 46 | Pt 61 | 0.0000 −0.0200 0.0000 | 11.17 | 10.520 | 27 |
| 47 | Pt 61 | 0.0200 0.0000 0.0001 | 15.45 | 31.370 | 27 |
| 48 | Pt 61 | −0.0027 0.0000 0.0198 | 16.21 | 35.022 | 27 |
| 49 | Pt 63 | 0.0000 −0.0200 0.0000 | 11.81 | 13.435 | 27 |
| 50 | Pt 63 | 0.0200 0.0000 0.0001 | 15.18 | 30.021 | 27 |
| 51 | Pt 63 | −0.0027 0.0000 0.0198 | 16.06 | 34.663 | 27 |
| 52 | Be 1 | 0.0000 0.0200 0.0000 | 12.36 | 15.782 | 27 |
| 53 | Be 1 | −0.0200 0.0000 −0.0001 | 12.39 | 15.866 | 27 |
| 54 | Be 1 | 0.0027 0.0000 −0.0198 | 12.80 | 17.902 | 25 |
| 55 | F 5 | 0.0000 0.0200 0.0000 | 10.41 | 6.053 | 27 |
| 56 | F 5 | −0.0200 0.0000 −0.0001 | 10.51 | 6.048 | 27 |
| 57 | F 5 | 0.0027 0.0000 −0.0198 | 13.43 | 20.939 | 26 |
| 58 | F 7 | 0.0000 0.0200 0.0000 | 11.46 | 10.145 | 27 |
| 59 | F 7 | −0.0200 0.0000 −0.0001 | 10.32 | 5.852 | 27 |
| 60 | F 7 | 0.0027 0.0000 −0.0198 | 12.25 | 15.383 | 27 |
| 61 | F 9 | 0.0000 0.0200 0.0000 | 13.01 | 19.191 | 27 |
| 62 | F 9 | −0.0200 0.0000 −0.0001 | 10.53 | 5.184 | 26 |
| 63 | F 9 | 0.0027 0.0000 −0.0198 | 10.20 | 6.129 | 27 |
| 64 | F 11 | 0.0000 0.0200 0.0000 | 11.53 | 11.030 | 27 |
| 65 | F 11 | −0.0200 0.0000 −0.0001 | 10.53 | 4.943 | 27 |
| 66 | F 11 | 0.0027 0.0000 −0.0198 | 12.32 | 15.461 | 27 |
| 67 | F 13 | 0.0000 0.0200 0.0000 | 9.95 | 5.243 | 27 |
| 68 | F 13 | −0.0200 0.0000 −0.0001 | 13.21 | 19.989 | 27 |
| 69 | F 13 | 0.0027 0.0000 −0.0198 | 10.15 | 5.744 | 27 |
| 70 | F 15 | 0.0000 0.0200 0.0000 | 10.14 | 5.277 | 27 |
| 71 | F 15 | −0.0200 0.0000 −0.0001 | 13.43 | 20.623 | 27 |
| 72 | F 15 | 0.0027 0.0000 −0.0198 | 10.71 | 7.943 | 24 |
| 73 | F 17 | 0.0000 0.0200 0.0000 | 10.21 | 6.306 | 27 |
| 74 | F 17 | −0.0200 0.0000 −0.0001 | 11.76 | 10.778 | 27 |
| 75 | F 17 | 0.0027 0.0000 −0.0198 | 13.18 | 20.912 | 27 |
| 76 | F 19 | 0.0000 0.0200 0.0000 | 10.08 | 3.872 | 27 |
| 77 | F 19 | −0.0200 0.0000 −0.0001 | 11.51 | 11.274 | 26 |
| 78 | F 19 | 0.0027 0.0000 −0.0198 | 12.34 | 16.428 | 27 |
| 79 | F 21 | 0.0000 0.0200 0.0000 | 10.55 | 5.746 | 27 |
| 80 | F 21 | −0.0200 0.0000 −0.0001 | 13.63 | 22.324 | 27 |
| 81 | F 21 | 0.0027 0.0000 −0.0198 | 10.86 | 8.726 | 27 |
| 82 | F 25 | 0.0000 0.0200 0.0000 | 13.23 | 19.848 | 27 |
| 83 | F 25 | −0.0200 0.0000 −0.0001 | 9.91 | 5.135 | 27 |
| 84 | F 25 | 0.0027 0.0000 −0.0198 | 10.68 | 6.880 | 27 |
| 85 | F 27 | 0.0000 0.0200 0.0000 | 9.94 | 5.170 | 27 |
| 86 | F 27 | −0.0200 0.0000 −0.0001 | 10.45 | 6.533 | 27 |
| 87 | F 27 | 0.0027 0.0000 −0.0198 | 13.35 | 20.767 | 27 |
| 88 | F 37 | 0.0000 0.0200 0.0000 | 9.87 | 5.525 | 27 |
| 89 | F 37 | −0.0200 0.0000 −0.0001 | 13.08 | 19.698 | 27 |
| 90 | F 37 | 0.0027 0.0000 −0.0198 | 10.43 | 5.320 | 26 |
| 91 | Cr 53 | 0.0000 0.0200 0.0000 | 14.48 | 26.264 | 25 |
| 92 | Cr 53 | −0.0200 0.0000 −0.0001 | 14.91 | 27.708 | 27 |
| 93 | Cr 53 | 0.0027 0.0000 −0.0198 | 14.93 | 29.358 | 27 |
| 94 | Cr 55 | 0.0000 0.0200 0.0000 | 14.81 | 28.323 | 27 |
| 95 | Cr 55 | −0.0200 0.0000 −0.0001 | 14.19 | 25.351 | 27 |
| 96 | Cr 55 | 0.0027 0.0000 −0.0198 | 14.80 | 28.689 | 27 |
| 97 | Pt 61 | 0.0000 0.0200 0.0000 | 11.42 | 10.486 | 25 |
| 98 | Pt 61 | −0.0200 0.0000 −0.0001 | 15.44 | 31.226 | 27 |
| 99 | Pt 61 | 0.0027 0.0000 −0.0198 | 16.14 | 34.916 | 26 |
| 100 | Pt 63 | 0.0000 0.0200 0.0000 | 11.95 | 13.446 | 27 |
| 101 | Pt 63 | −0.0200 0.0000 −0.0001 | 15.21 | 30.078 | 27 |
| 102 | Pt 63 | 0.0027 0.0000 −0.0198 | 16.12 | 34.434 | 27 |

## The run that the report quotes

```
DAV:  21    -0.858954264682E+03   -0.11519E-04   -0.27581E-05 10768   0.306E-02    0.250E-02
DAV:  22    -0.858954271243E+03   -0.65612E-05   -0.48936E-06  6280   0.180E-02    0.207E-02
DAV:  23    -0.858954287891E+03   -0.16648E-04   -0.38655E-06  5520   0.207E-02    0.141E-02
DAV:  24    -0.858954290753E+03   -0.28618E-05   -0.27533E-06  5216   0.147E-02    0.146E-02
DAV:  25    -0.858954293754E+03   -0.30009E-05   -0.18391E-06  4864   0.162E-02    0.534E-03
DAV:  26    -0.858954295990E+03   -0.22362E-05   -0.25273E-06  4960   0.110E-02    0.363E-03
DAV:  27    -0.858954297431E+03   -0.14410E-05   -0.16731E-06  4752   0.151E-02
   1 F= -.85895430E+03 E0= -.85895430E+03  d E =-.602044E-43  mag=    24.0000
```

```
  FREE ENERGIE OF THE ION-ELECTRON SYSTEM (eV)
  ---------------------------------------------------
  free  energy   TOTEN  =      -858.95429743 eV

  energy  without entropy=     -858.95429743  energy(sigma->0) =     -858.95429743
 POSITION                                       TOTAL-FORCE (eV/Angst)
 -----------------------------------------------------------------------------------
      3.28350     -0.54557     15.31240         0.039097      0.016014      0.027488
     -0.26043     -4.06836     15.30161        -0.003080     -0.002701      0.000007
      4.51134     -6.50003      6.43853        -0.000489     -0.000562      0.011685
      0.96740     -2.97723      6.42774         0.000516      0.002532      0.013305
      1.77969     -5.04131     10.81215         0.001939      0.004409      0.011402
      5.32363     -1.51852     10.82294        -0.001524      0.000207      0.010952
      2.86705     -6.38556     16.19600        -0.009537     -0.014256     -0.008192
     -0.67688     -2.86276     16.18521        -0.005738     -0.005627      0.000888
      0.35604     -0.64610     17.38272         0.014576     -0.000353     -0.005555
      3.89997     -4.16890     17.39351         0.013341      0.000170     -0.003699
      0.19432     -5.26721     16.18110         0.010940      0.000897      0.004369
      3.73825     -1.74442     16.19189         0.003361      0.007372     -0.006647
      2.88416     -4.16618      8.54205         0.000391      0.012761     -0.003746
     -0.65978     -0.64338      8.53126        -0.006218      0.012077     -0.007817
     -0.40545     -1.33519     13.32756        -0.073890     -0.059010      0.111502
      3.13848     -4.85799     13.33835         0.003282     -0.001145      0.001537
      4.48980     -0.10418     14.43977        -0.004564      0.004631      0.007636
      0.94587     -3.62698     14.42898         0.006016      0.010586      0.006680
      2.05945     -1.01657     14.48363         0.051089     -0.053938      0.260230
     -1.48449     -4.53937     14.47284         0.003611     -0.008875      0.009018
      3.14697     -0.18861     11.94507        -0.084568     -0.058533      0.104337
     -0.39697     -3.71140     11.93428        -0.003655      0.000872     -0.002580
      1.65632     -2.87942     17.41592        -0.000260     -0.010024     -0.005218
     -1.88761     -6.40222     17.40513        -0.001495     -0.010893     -0.004397
      4.21422     -6.38804      9.64309        -0.015238     -0.001041      0.001608
      0.67029     -2.86525      9.63229        -0.015541     -0.008896      0.000327
      0.67296     -0.45568     10.80212         0.062316     -0.027405      0.204884
      4.21689     -3.97848     10.81291        -0.002796      0.012708      0.004493
      1.90079     -6.58991      1.92825        -0.004119     -0.013544     -0.005044
      5.44473     -3.06712      1.93904        -0.004027     -0.013183     -0.006027
      1.42215     -1.77838      7.30723         0.009663     -0.004321     -0.003425
      4.96609     -5.30118      7.31802         0.009300     -0.000550      0.002567
      1.58387     -6.39949      8.50884         0.014473      0.003810     -0.005965
      5.12781     -2.87669      8.51964         0.013559     -0.001571     -0.002923
      4.09489     -0.66003      7.32213        -0.005449      0.010705     -0.003524
      0.55095     -4.18283      7.31134        -0.005772      0.010132     -0.003457
      4.11906     -5.46993      0.70658        -0.003754      0.017619      0.003827
      0.57513     -1.94713      0.69578        -0.004696      0.017890      0.003656
      4.37480     -6.85699      3.07120        -0.003956      0.002167     -0.004701
      0.83087     -3.33419      3.06040        -0.004014      0.002203     -0.004709
      3.28728     -6.02902      5.60976        -0.001366      0.005640     -0.000686
     -0.25665     -2.50622      5.59897        -0.002027      0.005426     -0.001337
      5.71764     -6.94141      5.56590         0.007669     -0.006539     -0.004599
      2.17370     -3.41861      5.55511         0.007960     -0.006932     -0.004969
      0.82238     -5.71040      4.45368         0.002540     -0.002683     -0.000710
      4.36632     -2.18760      4.46448         0.002607     -0.002677     -0.000683
      2.89123     -1.57567      9.58045         0.001712     -0.020322      0.001801
     -0.65271     -5.09846      9.56966        -0.006794     -0.016416      0.004415
      5.44206     -0.65755      0.76921        -0.015709      0.002857      0.000567
      1.89812     -4.18035      0.75842        -0.015484      0.003103      0.001148
      3.00753     -2.00428      1.93828         0.001751      0.001569     -0.002336
      6.55146     -5.52708      1.94907         0.001479      0.001417     -0.002949
      4.66548     -1.10863      9.08235         0.004539     -0.000993     -0.002449
      1.12155     -4.63143      9.07156         0.004630     -0.006051     -0.001587
      1.11379     -1.11059      9.06292        -0.009083      0.017581      0.038892
      4.65773     -4.63339      9.07371        -0.001557      0.000686     -0.008184
      2.34163     -5.93500      0.18905        -0.004358     -0.000827     -0.000545
      5.88556     -2.41221      0.19984        -0.003320     -0.005698      0.004332
      5.89332     -5.93696      0.20848         0.008543      0.004131      0.005414
      2.34938     -2.41417      0.19768         0.005438      0.000412      0.002762
      1.37447     -0.76301     12.65221         0.048673      0.147317     -0.699844
      4.92115     -4.28581     12.64319        -0.002476     -0.003854     -0.010199
      1.36504     -4.31109     12.61533        -0.001321     -0.012240     -0.015798
      4.90898     -0.78829     12.62612        -0.021709      0.024911     -0.044853
      2.59288     -2.73451      3.74146        -0.001841      0.001711      0.008202
      6.13681     -6.25730      3.75225        -0.001794      0.001686      0.008148
      2.60505     -6.28258      3.75853        -0.001028      0.006670      0.005436
      6.14899     -2.75978      3.76932        -0.000766      0.006780      0.005837
 -----------------------------------------------------------------------------------
    total drift:                                0.116759     -0.006134     -0.102779
```

## Frequencies at the wave vectors that the supercell holds, in THz

(0.500, 0.500, 0.000): 1.22 1.23 1.64 1.70 1.82 2.06 2.46 2.53 2.61 2.68 2.80 2.89 3.12 3.13 3.47 3.50 3.73 4.20 4.37 4.51 4.59 4.61 4.78 4.94 4.99 5.20 5.31 5.38 5.43 5.61 5.69 5.78 6.11 6.31 6.51 6.63 6.77 6.92 7.05 7.08 7.17 7.22 7.52 7.57 7.63 7.83 7.98 8.01 8.58 8.63 8.67 8.68 9.25 9.28 9.60 9.63 10.43 10.47 10.73 10.86 10.96 11.11 11.55 11.67 11.88 12.05 13.98 14.05 14.56 14.63 15.07 15.10 15.27 15.28 16.00 16.02 16.27 16.32 16.33 16.34 16.45 16.49 16.63 16.63 16.84 16.86 17.14 17.17 17.53 17.54 17.94 17.94 18.14 18.17 19.63 19.65 22.88 22.92 23.35 23.37 23.55 23.58

Further known sources of error: the phonons' missing dipole–dipole term.
